# More states and competing phases in DFT: NaCuAgAuO2

DFT here is VASP in r²SCAN+rVV10.

S1, as DFT relaxed it:
P1; a 5.623, b 6.589, c 18.929, α 90.7, β 90.0, γ 115.1
Na 0.668 0.598 0.694
Na 0.556 0.872 0.565
Na 0.327 0.410 0.297
Na 0.437 0.135 0.426
Na 0.168 0.597 0.694
Na 0.055 0.871 0.565
Na 0.936 0.134 0.425
Na 0.826 0.409 0.297
Cu 0.573 0.904 0.278
Cu 0.421 0.104 0.713
Cu 0.305 0.369 0.563
Cu 0.688 0.637 0.428
Cu 0.073 0.904 0.278
Cu 0.921 0.104 0.713
Cu 0.805 0.369 0.563
Cu 0.188 0.637 0.428
Ag 0.440 0.140 0.160
Ag 0.554 0.868 0.831
Ag 0.686 0.631 0.155
Ag 0.308 0.378 0.835
Ag 0.940 0.140 0.160
Ag 0.054 0.868 0.831
Ag 0.186 0.631 0.155
Ag 0.808 0.378 0.835
Au 0.563 0.885 0.052
Au 0.432 0.123 0.939
Au 0.310 0.379 0.051
Au 0.685 0.630 0.939
Au 0.063 0.885 0.052
Au 0.932 0.123 0.939
Au 0.810 0.379 0.051
Au 0.185 0.630 0.939
O 0.565 0.891 0.708
O 0.455 0.170 0.552
O 0.537 0.836 0.439
O 0.429 0.116 0.282
O 0.277 0.315 0.720
O 0.654 0.569 0.574
O 0.338 0.437 0.417
O 0.718 0.692 0.271
O 0.065 0.891 0.708
O 0.956 0.170 0.552
O 0.037 0.837 0.438
O 0.929 0.116 0.282
O 0.777 0.315 0.720
O 0.154 0.569 0.574
O 0.838 0.437 0.417
O 0.218 0.692 0.271
Na has 5 or 6 O at 2.25–2.73 Å; Cu has 4 O at 1.85–1.90 Å; Ag has 1 O at 2.21–2.32 Å.

The relaxation of S1 on the coarser k-mesh, printed by the script:
step   energy/eV  volume/Å³  force/(eV/Å)  pressure/GPa  cycles
   1  -785.24088    650.735        0.3399         0.637      33
   2  -785.21211    650.735        0.3698         0.654      34
   3  -785.23393     643.78        0.3813         1.077      19
   4  -785.32932    637.726        0.3281         1.249      19
   5  -785.51865    634.995        0.1115         0.424      16
   6  -785.53506    635.146        0.0406        -0.051      20
   7  -785.53675    632.864        0.0275         0.054      16
   8  -785.53595     635.12        0.0394        -0.023      19

VASP's OSZICAR for S1, on the final 7×6×2 k-mesh:
       N       E                     dE             d eps       ncg     rms          rms(c)
DAV:   1     0.149133168796E+05    0.14913E+05   -0.28305E+05 58674   0.259E+03
DAV:   2     0.145688901766E+04   -0.13456E+05   -0.12993E+05 58080   0.114E+03
DAV:   3    -0.730223941701E+03   -0.21871E+04   -0.20528E+04101376   0.577E+02
DAV:   4    -0.105504466176E+04   -0.32482E+03   -0.30591E+03107826   0.248E+02
DAV:   5    -0.108389260446E+04   -0.28848E+02   -0.27877E+02107565   0.860E+01
DAV:   6    -0.108653916323E+04   -0.26466E+01   -0.26056E+01111939   0.220E+01    0.788E+01
DAV:   7    -0.797184806418E+03    0.28935E+03   -0.24475E+02101598   0.102E+02    0.597E+01
DAV:   8    -0.789537108465E+03    0.76477E+01   -0.11489E+02 97602   0.534E+01    0.788E+01
DAV:   9    -0.787034068209E+03    0.25030E+01   -0.35786E+01104181   0.240E+01    0.531E+01
DAV:  10    -0.786009496926E+03    0.10246E+01   -0.51292E+00 74067   0.203E+01    0.379E+01
DAV:  11    -0.785360657249E+03    0.64884E+00   -0.11850E+01 71979   0.230E+01    0.243E+01
DAV:  12    -0.785717544177E+03   -0.35689E+00   -0.36824E+00 90267   0.649E+00    0.178E+01
DAV:  13    -0.785445616468E+03    0.27193E+00   -0.12361E+00 76704   0.981E+00    0.684E+00
DAV:  14    -0.785572128815E+03   -0.12651E+00   -0.10874E+00103164   0.504E+00    0.435E+00
DAV:  15    -0.785517278058E+03    0.54851E-01   -0.24361E-01 86514   0.367E+00    0.263E+00
DAV:  16    -0.785514255921E+03    0.30221E-02   -0.18437E-01103047   0.227E+00    0.154E+00
DAV:  17    -0.785511168311E+03    0.30876E-02   -0.34399E-02 82923   0.118E+00    0.131E+00
DAV:  18    -0.785512042749E+03   -0.87444E-03   -0.18483E-02 88728   0.709E-01    0.126E+00
DAV:  19    -0.785509879062E+03    0.21637E-02   -0.73896E-03 77937   0.536E-01    0.676E-01
DAV:  20    -0.785509165343E+03    0.71372E-03   -0.74925E-03 93363   0.468E-01    0.289E-01
DAV:  21    -0.785509199798E+03   -0.34455E-04   -0.29414E-03 83139   0.306E-01    0.221E-01
DAV:  22    -0.785509267824E+03   -0.68025E-04   -0.54340E-04 69198   0.140E-01    0.219E-01
DAV:  23    -0.785509347262E+03   -0.79438E-04   -0.21040E-04 74850   0.733E-02    0.194E-01
DAV:  24    -0.785509360480E+03   -0.13218E-04   -0.14404E-04 66453   0.803E-02    0.883E-02
DAV:  25    -0.785509368683E+03   -0.82028E-05   -0.51545E-05 54033   0.483E-02
   1 F= -.78550937E+03 E0= -.78548171E+03  d E =-.553263E-01  mag=     2.8177

S3, as DFT relaxed it:
Pm; a 5.999, b 2.816, c 18.618, α 90.0, β 90.5, γ 90.0
Na 1b 0.736 0.500 0.807
Na 1a 0.022 0.000 0.930
Na 1b 0.754 0.500 0.067
Na 1a 0.478 0.000 0.197
Cu 1a 0.985 0.000 0.215
Cu 1b 0.243 0.500 0.788
Cu 1a 0.514 0.000 0.930
Cu 1b 0.251 0.500 0.066
Ag 1b 0.745 0.500 0.334
Ag 1a 0.006 0.000 0.668
Ag 1b 0.257 0.500 0.340
Ag 1a 0.511 0.000 0.662
Au 1a 0.997 0.000 0.444
Au 1b 0.759 0.500 0.558
Au 1a 0.507 0.000 0.446
Au 1b 0.251 0.500 0.556
O 1a 0.028 0.000 0.791
O 1b 0.717 0.500 0.934
O 1a 0.051 0.000 0.057
O 1b 0.772 0.500 0.211
O 1a 0.455 0.000 0.777
O 1b 0.315 0.500 0.921
O 1a 0.452 0.000 0.075
O 1b 0.196 0.500 0.224
Na has 5 or 6 O at 2.26–2.69 Å; Cu has 4 O at 1.85–1.91 Å; Ag has 1 O at 2.18–2.30 Å.

The relaxation of S3 on the coarser k-mesh, printed by the script:
step   energy/eV  volume/Å³  force/(eV/Å)  pressure/GPa  cycles
   1  -392.62453    314.627        0.2147         0.706      40
   2  -392.68384    314.154        0.0613         0.086      20
   3  -392.68462    314.588        0.0523         0.005      17
   4  -392.68553    314.513        0.0083         0.003      19

VASP's OSZICAR for S3, on the final 12×6×2 k-mesh:
       N       E                     dE             d eps       ncg     rms          rms(c)
DAV:   1     0.738615892763E+04    0.73862E+04   -0.14237E+05 37960   0.255E+03
DAV:   2     0.753968538156E+03   -0.66322E+04   -0.63694E+04 37632   0.113E+03
DAV:   3    -0.368759371164E+03   -0.11227E+04   -0.10491E+04 64896   0.572E+02
DAV:   4    -0.529704049154E+03   -0.16094E+03   -0.15237E+03 70408   0.238E+02
DAV:   5    -0.541948949145E+03   -0.12245E+02   -0.11908E+02 69088   0.771E+01
DAV:   6    -0.542968990557E+03   -0.10200E+01   -0.10090E+01 71696   0.185E+01    0.554E+01
DAV:   7    -0.398631735322E+03    0.14434E+03   -0.13654E+02 66344   0.101E+02    0.398E+01
DAV:   8    -0.393295245271E+03    0.53365E+01   -0.73493E+01 63584   0.536E+01    0.477E+01
DAV:   9    -0.392966615329E+03    0.32863E+00   -0.15752E+01 65944   0.247E+01    0.333E+01
DAV:  10    -0.392984327171E+03   -0.17712E-01   -0.25191E+00 45848   0.192E+01    0.272E+01
DAV:  11    -0.392855433517E+03    0.12889E+00   -0.46115E+00 44792   0.217E+01    0.149E+01
DAV:  12    -0.392803256530E+03    0.52177E-01   -0.12904E+00 59616   0.836E+00    0.968E+00
DAV:  13    -0.392727325173E+03    0.75931E-01   -0.51112E-01 51192   0.664E+00    0.579E+00
DAV:  14    -0.392723963477E+03    0.33617E-02   -0.31692E-01 66744   0.422E+00    0.335E+00
DAV:  15    -0.392717489700E+03    0.64738E-02   -0.10864E-01 59576   0.374E+00    0.158E+00
DAV:  16    -0.392724973481E+03   -0.74838E-02   -0.62259E-02 54360   0.177E+00    0.943E-01
DAV:  17    -0.392723982454E+03    0.99103E-03   -0.14483E-02 55208   0.106E+00    0.628E-01
DAV:  18    -0.392724525287E+03   -0.54283E-03   -0.73854E-03 63584   0.556E-01    0.513E-01
DAV:  19    -0.392724389915E+03    0.13537E-03   -0.52455E-03 50344   0.591E-01    0.245E-01
DAV:  20    -0.392724458260E+03   -0.68345E-04   -0.15393E-03 56776   0.276E-01    0.146E-01
DAV:  21    -0.392724459691E+03   -0.14308E-05   -0.26267E-04 54328   0.109E-01    0.903E-02
DAV:  22    -0.392724500012E+03   -0.40321E-04   -0.21373E-04 46384   0.110E-01    0.967E-02
DAV:  23    -0.392724503139E+03   -0.31279E-05   -0.61106E-05 42632   0.730E-02
   1 F= -.39272450E+03 E0= -.39271187E+03  d E =-.252579E-01  mag=     1.5935

S10, as DFT relaxed it:
P21/m; a 5.994, b 2.821, c 18.469, α 90.0, β 90.3, γ 90.0
Na 2e 0.356 0.250 0.808
Na 2e 0.637 0.750 0.933
Cu 2e 0.138 0.750 0.210
Cu 2e 0.129 0.750 0.932
Ag 2e 0.870 0.250 0.338
Ag 2e 0.626 0.750 0.669
Au 2e 0.130 0.750 0.445
Au 2e 0.618 0.750 0.442
O 2e 0.647 0.750 0.793
O 2e 0.334 0.250 0.935
O 2e 0.926 0.250 0.221
O 2e 0.929 0.250 0.924
Na has 5 or 6 O at 2.26–2.59 Å; Cu has 4 O at 1.86–1.91 Å; Ag has 1 O at 2.19–2.29 Å.

The relaxation of S10 on the coarser k-mesh, printed by the script:
step   energy/eV  volume/Å³  force/(eV/Å)  pressure/GPa  cycles
   1  -392.59335    312.163        0.2098         0.746      24
   2  -392.65882    312.155        0.0408         0.095      18
   3  -392.65986    312.303        0.0247         0.019      18

VASP's OSZICAR for S10, on the final 12×6×2 k-mesh:
       N       E                     dE             d eps       ncg     rms          rms(c)
DAV:   1     0.740338176816E+04    0.74034E+04   -0.14240E+05 38000   0.256E+03
DAV:   2     0.763595527763E+03   -0.66398E+04   -0.63769E+04 37632   0.113E+03
DAV:   3    -0.366903379854E+03   -0.11305E+04   -0.10564E+04 64784   0.574E+02
DAV:   4    -0.529533724627E+03   -0.16263E+03   -0.15388E+03 70560   0.239E+02
DAV:   5    -0.541750867612E+03   -0.12217E+02   -0.11868E+02 68768   0.775E+01
DAV:   6    -0.542762089106E+03   -0.10112E+01   -0.99934E+00 71848   0.185E+01    0.552E+01
DAV:   7    -0.398668030922E+03    0.14409E+03   -0.13665E+02 66048   0.101E+02    0.385E+01
DAV:   8    -0.392225461275E+03    0.64426E+01   -0.59167E+01 63376   0.535E+01    0.425E+01
DAV:   9    -0.392736667238E+03   -0.51121E+00   -0.12621E+01 65200   0.225E+01    0.313E+01
DAV:  10    -0.393110553139E+03   -0.37389E+00   -0.30608E+00 44360   0.235E+01    0.219E+01
DAV:  11    -0.392901836996E+03    0.20872E+00   -0.10608E+00 52752   0.117E+01    0.132E+01
DAV:  12    -0.392730584851E+03    0.17125E+00   -0.77933E-01 59176   0.617E+00    0.806E+00
DAV:  13    -0.392669605737E+03    0.60979E-01   -0.42819E-01 58520   0.722E+00    0.480E+00
DAV:  14    -0.392683916960E+03   -0.14311E-01   -0.22016E-01 55768   0.340E+00    0.210E+00
DAV:  15    -0.392690819219E+03   -0.69023E-02   -0.58210E-02 62584   0.180E+00    0.164E+00
DAV:  16    -0.392691787285E+03   -0.96807E-03   -0.14566E-02 63096   0.970E-01    0.700E-01
DAV:  17    -0.392693381257E+03   -0.15940E-02   -0.50570E-03 61240   0.461E-01    0.369E-01
DAV:  18    -0.392693558338E+03   -0.17708E-03   -0.19601E-03 59736   0.338E-01    0.224E-01
DAV:  19    -0.392693671538E+03   -0.11320E-03   -0.66654E-04 57520   0.205E-01    0.135E-01
DAV:  20    -0.392693693465E+03   -0.21926E-04   -0.17423E-04 54568   0.113E-01    0.109E-01
DAV:  21    -0.392693695134E+03   -0.16695E-05   -0.11037E-04 47248   0.125E-01    0.590E-02
DAV:  22    -0.392693691385E+03    0.37497E-05   -0.53895E-05 43872   0.670E-02
   1 F= -.39269369E+03 E0= -.39268019E+03  d E =-.270049E-01  mag=     1.6831

S178, as DFT relaxed it:
P1; a 5.571, b 6.252, c 20.852, α 90.1, β 93.8, γ 116.2
Na 0.617 0.973 0.118
Na 0.838 0.986 0.979
Na 0.316 0.316 0.225
Na 0.551 0.984 0.834
Na 0.117 0.973 0.118
Na 0.338 0.986 0.979
Na 0.816 0.316 0.225
Na 0.055 0.991 0.834
Cu 0.289 0.484 0.784
Cu 0.568 0.811 0.245
Cu 0.357 0.479 0.067
Cu 0.574 0.486 0.923
Cu 0.789 0.484 0.785
Cu 0.068 0.811 0.245
Cu 0.857 0.479 0.067
Cu 0.074 0.486 0.923
Ag 0.377 0.215 0.675
Ag 0.653 0.423 0.365
Ag 0.628 0.723 0.674
Ag 0.906 0.929 0.363
Ag 0.878 0.215 0.675
Ag 0.153 0.423 0.365
Ag 0.129 0.723 0.674
Ag 0.406 0.929 0.363
Au 0.721 0.454 0.573
Au 0.312 0.191 0.464
Au 0.972 0.958 0.573
Au 0.563 0.693 0.467
Au 0.221 0.455 0.573
Au 0.812 0.191 0.464
Au 0.472 0.957 0.573
Au 0.063 0.693 0.467
O 0.720 0.601 0.270
O 0.714 0.697 0.064
O 0.217 0.268 0.927
O 0.434 0.261 0.783
O 0.405 0.002 0.213
O 0.502 0.262 0.075
O 0.430 0.703 0.920
O 0.655 0.707 0.780
O 0.220 0.601 0.270
O 0.214 0.697 0.064
O 0.717 0.268 0.927
O 0.920 0.261 0.783
O 0.905 0.002 0.213
O 0.002 0.262 0.075
O 0.930 0.703 0.920
O 0.141 0.707 0.780
Na has 4 or 6 O at 2.25–2.48 Å; Cu has 4 O at 1.84–1.91 Å; Ag has 1 O at 2.22–2.61 Å.

The relaxation of S178 on the coarser k-mesh, printed by the script:
step   energy/eV  volume/Å³  force/(eV/Å)  pressure/GPa  cycles
   1  -783.78925    654.895        0.2597         0.612      26
   2  -783.78926    654.895        0.2601         0.583      26
   3  -783.79484     645.15        0.2661         1.695      16
   4  -783.96208    649.764        0.0879          0.18      22
   5  -783.97143    649.844         0.033          0.04      16

VASP's OSZICAR for S178, on the final 7×6×2 k-mesh:
       N       E                     dE             d eps       ncg     rms          rms(c)
DAV:   1     0.148468377034E+05    0.14847E+05   -0.28367E+05 58432   0.259E+03
DAV:   2     0.143015379373E+04   -0.13417E+05   -0.12962E+05 57728   0.114E+03
DAV:   3    -0.728756905173E+03   -0.21589E+04   -0.20281E+04101960   0.576E+02
DAV:   4    -0.105233588462E+04   -0.32358E+03   -0.30437E+03107832   0.249E+02
DAV:   5    -0.108212152537E+04   -0.29786E+02   -0.28746E+02107080   0.878E+01
DAV:   6    -0.108497892296E+04   -0.28574E+01   -0.28123E+01111448   0.231E+01    0.796E+01
DAV:   7    -0.798181947412E+03    0.28680E+03   -0.26687E+02 99432   0.108E+02    0.722E+01
DAV:   8    -0.790995867201E+03    0.71861E+01   -0.19727E+02 96680   0.586E+01    0.824E+01
DAV:   9    -0.789182482397E+03    0.18134E+01   -0.34514E+01101184   0.254E+01    0.668E+01
DAV:  10    -0.784799339464E+03    0.43831E+01   -0.14170E+01 78608   0.212E+01    0.381E+01
DAV:  11    -0.783552732597E+03    0.12466E+01   -0.92548E+00 72216   0.230E+01    0.283E+01
DAV:  12    -0.783616626151E+03   -0.63894E-01   -0.63976E+00 86000   0.162E+01    0.200E+01
DAV:  13    -0.783895503026E+03   -0.27888E+00   -0.39868E+00 92232   0.108E+01    0.956E+00
DAV:  14    -0.783972002542E+03   -0.76500E-01   -0.10239E+00 89880   0.589E+00    0.579E+00
DAV:  15    -0.783925816029E+03    0.46187E-01   -0.56310E-01 83624   0.552E+00    0.408E+00
DAV:  16    -0.783963005821E+03   -0.37190E-01   -0.37543E-01105696   0.251E+00    0.261E+00
DAV:  17    -0.783962816835E+03    0.18899E-03   -0.45206E-02 75632   0.159E+00    0.193E+00
DAV:  18    -0.783966456666E+03   -0.36398E-02   -0.30114E-02 91832   0.101E+00    0.160E+00
DAV:  19    -0.783969238430E+03   -0.27818E-02   -0.11818E-02 82928   0.811E-01    0.126E+00
DAV:  20    -0.783971272913E+03   -0.20345E-02   -0.63932E-03 87664   0.498E-01    0.106E+00
DAV:  21    -0.783971676936E+03   -0.40402E-03   -0.44916E-03 77520   0.392E-01    0.588E-01
DAV:  22    -0.783971546665E+03    0.13027E-03   -0.15481E-03 79880   0.261E-01    0.385E-01
DAV:  23    -0.783971659663E+03   -0.11300E-03   -0.84438E-04 76080   0.247E-01    0.203E-01
DAV:  24    -0.783971828984E+03   -0.16932E-03   -0.66320E-04 79728   0.138E-01    0.145E-01
DAV:  25    -0.783971872438E+03   -0.43453E-04   -0.23415E-04 64648   0.870E-02    0.102E-01
DAV:  26    -0.783971877618E+03   -0.51800E-05   -0.48561E-05 45376   0.705E-02
   1 F= -.78397188E+03 E0= -.78394747E+03  d E =-.488127E-01  mag=     2.7234

S183, as DFT relaxed it:
P1; a 2.788, b 5.620, c 20.718, α 92.1, β 93.8, γ 90.0
Na 0.259 0.962 0.118
Na 0.689 0.986 0.980
Na 0.312 0.310 0.221
Na 0.116 0.995 0.834
Cu 0.092 0.493 0.785
Cu 0.324 0.802 0.245
Cu 0.234 0.471 0.068
Cu 0.662 0.488 0.924
Ag 0.539 0.220 0.676
Ag 0.883 0.425 0.364
Ag 0.538 0.728 0.674
Ag 0.882 0.932 0.362
Au 0.987 0.459 0.573
Au 0.433 0.195 0.463
Au 0.987 0.962 0.573
Au 0.434 0.697 0.466
O 0.835 0.589 0.268
O 0.732 0.688 0.064
O 0.164 0.271 0.928
O 0.591 0.270 0.784
O 0.809 0.995 0.214
O 0.738 0.256 0.078
O 0.160 0.705 0.921
O 0.590 0.716 0.781
Na has 4 or 6 O at 2.25–2.49 Å; Cu has 4 O at 1.85–1.91 Å; Ag has 1 or 2 O at 2.21–3.08 Å.

The relaxation of S183 on the coarser k-mesh, printed by the script:
step   energy/eV  volume/Å³  force/(eV/Å)  pressure/GPa  cycles
   1  -391.85327    327.536        0.2888         0.597      28
   2  -391.85271    321.012        0.2953         2.068      16
   3  -391.95632    323.249        0.0823         0.665      20
   4   -391.9663    324.482          0.04         0.029      19
   5   -391.9698    324.302         0.046        -0.166      18
   6  -391.97121    323.703        0.0282        -0.051      18
   7  -391.97361    323.703        0.1377         0.007      36
   8  -391.94731    330.201        0.1196        -1.344      24
   9  -391.98635    323.613        0.0323         0.086      22

VASP's OSZICAR for S183, on the final 12×6×2 k-mesh:
       N       E                     dE             d eps       ncg     rms          rms(c)
DAV:   1     0.722505776323E+04    0.72251E+04   -0.14487E+05 51432   0.253E+03
DAV:   2     0.755535022088E+03   -0.64695E+04   -0.62114E+04 51072   0.114E+03
DAV:   3    -0.376308318087E+03   -0.11318E+04   -0.10650E+04 90120   0.568E+02
DAV:   4    -0.529916453176E+03   -0.15361E+03   -0.14600E+03 94032   0.227E+02
DAV:   5    -0.541526518613E+03   -0.11610E+02   -0.11323E+02 90864   0.713E+01
DAV:   6    -0.542562487305E+03   -0.10360E+01   -0.10271E+01 95412   0.189E+01    0.562E+01
DAV:   7    -0.399462202499E+03    0.14310E+03   -0.17338E+02 89856   0.104E+02    0.492E+01
DAV:   8    -0.395897709550E+03    0.35645E+01   -0.16608E+02 83112   0.529E+01    0.584E+01
DAV:   9    -0.394860310688E+03    0.10374E+01   -0.15832E+01 89940   0.227E+01    0.474E+01
DAV:  10    -0.392834090074E+03    0.20262E+01   -0.13264E+01 65868   0.236E+01    0.289E+01
DAV:  11    -0.391806076470E+03    0.10280E+01   -0.61403E+00 62472   0.221E+01    0.186E+01
DAV:  12    -0.391905912535E+03   -0.99836E-01   -0.39498E+00 68916   0.179E+01    0.155E+01
DAV:  13    -0.391998837035E+03   -0.92924E-01   -0.22388E+00 83484   0.935E+00    0.866E+00
DAV:  14    -0.391958555966E+03    0.40281E-01   -0.58875E-01 67488   0.852E+00    0.425E+00
DAV:  15    -0.392004277860E+03   -0.45722E-01   -0.18875E-01 71640   0.423E+00    0.410E+00
DAV:  16    -0.392000541102E+03    0.37368E-02   -0.13065E-01 73164   0.344E+00    0.302E+00
DAV:  17    -0.391999386885E+03    0.11542E-02   -0.71121E-02 89352   0.182E+00    0.180E+00
DAV:  18    -0.391993604478E+03    0.57824E-02   -0.20083E-02 70152   0.158E+00    0.120E+00
DAV:  19    -0.391994610043E+03   -0.10056E-02   -0.85238E-03 81012   0.651E-01    0.948E-01
DAV:  20    -0.391995468180E+03   -0.85814E-03   -0.60274E-03 75588   0.616E-01    0.483E-01
DAV:  21    -0.391996393158E+03   -0.92498E-03   -0.20160E-03 75600   0.354E-01    0.591E-01
DAV:  22    -0.391997116835E+03   -0.72368E-03   -0.15620E-03 69972   0.266E-01    0.539E-01
DAV:  23    -0.391997532231E+03   -0.41540E-03   -0.65058E-04 72660   0.117E-01    0.537E-01
DAV:  24    -0.391997296005E+03    0.23623E-03   -0.12107E-04 51120   0.733E-02    0.528E-01
DAV:  25    -0.391997784397E+03   -0.48839E-03   -0.59426E-04 52800   0.108E-01    0.503E-01
DAV:  26    -0.391999255991E+03   -0.14716E-02   -0.52803E-03 63024   0.270E-01    0.515E-01
DAV:  27    -0.391997806570E+03    0.14494E-02   -0.67454E-03 67632   0.598E-01    0.562E-01
DAV:  28    -0.391998867388E+03   -0.10608E-02   -0.27558E-03 57180   0.367E-01    0.118E-01
DAV:  29    -0.391998920362E+03   -0.52974E-04   -0.35695E-04 72720   0.916E-02    0.798E-02
DAV:  30    -0.391998940403E+03   -0.20042E-04   -0.69708E-05 58032   0.958E-02    0.782E-02
DAV:  31    -0.391998933326E+03    0.70775E-05   -0.17119E-04 58260   0.951E-02    0.856E-02
DAV:  32    -0.391998950338E+03   -0.17013E-04   -0.62616E-05 55776   0.536E-02    0.401E-02
DAV:  33    -0.391998948261E+03    0.20770E-05   -0.13428E-05 49404   0.244E-02
   1 F= -.39199895E+03 E0= -.39198636E+03  d E =-.251773E-01  mag=     1.0872

S233, as DFT relaxed it:
P1; a 5.526, b 6.263, c 22.281, α 85.1, β 86.4, γ 64.0
Na 0.991 0.827 0.171
Na 0.378 0.116 0.041
Na 0.007 0.413 0.930
Na 0.898 0.697 0.800
Na 0.489 0.831 0.171
Na 0.882 0.110 0.040
Na 0.512 0.407 0.929
Na 0.400 0.693 0.800
Cu 0.158 0.204 0.747
Cu 0.230 0.321 0.224
Cu 0.122 0.620 0.058
Cu 0.767 0.903 0.913
Cu 0.658 0.204 0.746
Cu 0.730 0.322 0.224
Cu 0.622 0.621 0.058
Cu 0.268 0.902 0.913
Ag 0.672 0.713 0.673
Ag 0.085 0.531 0.386
Ag 0.714 0.815 0.297
Ag 0.173 0.713 0.673
Ag 0.582 0.535 0.388
Ag 0.196 0.760 0.485
Ag 0.216 0.815 0.297
Ag 0.830 0.041 0.387
Au 0.062 0.479 0.583
Au 0.699 0.759 0.484
Au 0.330 0.039 0.388
Au 0.808 0.989 0.583
Au 0.945 0.262 0.484
Au 0.562 0.479 0.583
Au 0.308 0.989 0.583
Au 0.446 0.261 0.484
O 0.868 0.543 0.227
O 0.967 0.433 0.033
O 0.413 0.089 0.938
O 0.800 0.424 0.751
O 0.089 0.102 0.218
O 0.765 0.814 0.083
O 0.125 0.708 0.887
O 0.517 0.983 0.745
O 0.371 0.542 0.227
O 0.477 0.433 0.032
O 0.923 0.090 0.938
O 0.295 0.424 0.751
O 0.594 0.102 0.218
O 0.274 0.813 0.083
O 0.616 0.709 0.887
O 0.020 0.983 0.745
Na has 5 or 6 O at 2.26–2.41 Å; Cu has 4 O at 1.83–1.89 Å; Ag has 0 or 2 O at 2.26–2.31 Å; Ag–Ag contacts of 2.75 Å.

The relaxation of S233 on the coarser k-mesh, printed by the script:
step   energy/eV  volume/Å³  force/(eV/Å)  pressure/GPa  cycles
   1  -783.74931    693.528        0.2809         0.445      33
   2  -783.74931    693.528        0.2814         0.433      33
   3   -783.7403     683.58        0.2844          1.51      19
   4  -783.87499    688.749        0.0589         0.297      21
   5  -783.87677    690.032        0.0399         0.047      17

VASP's OSZICAR for S233, on the final 7×6×2 k-mesh:
       N       E                     dE             d eps       ncg     rms          rms(c)
DAV:   1     0.145476575891E+05    0.14548E+05   -0.28536E+05 58408   0.254E+03
DAV:   2     0.137413693904E+04   -0.13174E+05   -0.12704E+05 57728   0.113E+03
DAV:   3    -0.735017437207E+03   -0.21092E+04   -0.19852E+04103504   0.564E+02
DAV:   4    -0.105156848423E+04   -0.31655E+03   -0.29767E+03107792   0.247E+02
DAV:   5    -0.108104215464E+04   -0.29474E+02   -0.28462E+02106992   0.865E+01
DAV:   6    -0.108389901436E+04   -0.28569E+01   -0.28113E+01111192   0.229E+01    0.795E+01
DAV:   7    -0.801831869953E+03    0.28207E+03   -0.26262E+02100432   0.105E+02    0.788E+01
DAV:   8    -0.790267579328E+03    0.11564E+02   -0.12609E+02 96832   0.536E+01    0.857E+01
DAV:   9    -0.786747720096E+03    0.35199E+01   -0.31572E+01102128   0.237E+01    0.627E+01
DAV:  10    -0.784257589378E+03    0.24901E+01   -0.14041E+01 74008   0.269E+01    0.364E+01
DAV:  11    -0.783369199567E+03    0.88839E+00   -0.69198E+00 75672   0.211E+01    0.262E+01
DAV:  12    -0.783825573615E+03   -0.45637E+00   -0.66367E+00 80976   0.151E+01    0.226E+01
DAV:  13    -0.783837770070E+03   -0.12196E-01   -0.27248E+00 88824   0.852E+00    0.155E+01
DAV:  14    -0.783937105188E+03   -0.99335E-01   -0.29913E+00 74712   0.117E+01    0.125E+01
DAV:  15    -0.783722360125E+03    0.21475E+00   -0.14536E+00 76552   0.839E+00    0.624E+00
DAV:  16    -0.783779120053E+03   -0.56760E-01   -0.62890E-01 86728   0.398E+00    0.501E+00
DAV:  17    -0.783813996068E+03   -0.34876E-01   -0.20798E-01 91192   0.222E+00    0.343E+00
DAV:  18    -0.783844122111E+03   -0.30126E-01   -0.14319E-01 91576   0.166E+00    0.324E+00
DAV:  19    -0.783852783933E+03   -0.86618E-02   -0.32783E-02 85568   0.783E-01    0.295E+00
DAV:  20    -0.783874444844E+03   -0.21661E-01   -0.37895E-02 89448   0.107E+00    0.241E+00
DAV:  21    -0.783874794494E+03   -0.34965E-03   -0.22442E-02 82104   0.103E+00    0.171E+00
DAV:  22    -0.783879175620E+03   -0.43811E-02   -0.19410E-02 82536   0.571E-01    0.112E+00
DAV:  23    -0.783880875751E+03   -0.17001E-02   -0.67930E-03 68432   0.515E-01    0.687E-01
DAV:  24    -0.783881815997E+03   -0.94025E-03   -0.34399E-03 79952   0.227E-01    0.667E-01
DAV:  25    -0.783882078073E+03   -0.26208E-03   -0.81384E-04 68088   0.177E-01    0.512E-01
DAV:  26    -0.783882178632E+03   -0.10056E-03   -0.61651E-04 73464   0.196E-01    0.367E-01
DAV:  27    -0.783882429146E+03   -0.25051E-03   -0.52785E-04 69072   0.168E-01    0.237E-01
DAV:  28    -0.783882711092E+03   -0.28195E-03   -0.76081E-04 73936   0.166E-01    0.119E-01
DAV:  29    -0.783882756979E+03   -0.45887E-04   -0.28389E-04 63440   0.939E-02    0.118E-01
DAV:  30    -0.783882796589E+03   -0.39610E-04   -0.87736E-05 56200   0.571E-02    0.813E-02
DAV:  31    -0.783882820563E+03   -0.23974E-04   -0.84469E-05 55568   0.570E-02    0.612E-02
DAV:  32    -0.783882833347E+03   -0.12784E-04   -0.67687E-05 55704   0.402E-02
   1 F= -.78388283E+03 E0= -.78385473E+03  d E =-.562076E-01  mag=     2.0673

S274, as DFT relaxed it:
P1; a 5.531, b 6.261, c 22.299, α 91.8, β 93.6, γ 116.0
Na 0.510 0.745 0.169
Na 0.586 0.961 0.039
Na 0.930 0.209 0.929
Na 0.006 0.424 0.798
Na 0.010 0.744 0.169
Na 0.085 0.961 0.039
Na 0.426 0.201 0.928
Na 0.507 0.426 0.798
Cu 0.235 0.909 0.745
Cu 0.282 0.262 0.223
Cu 0.349 0.478 0.057
Cu 0.166 0.689 0.911
Cu 0.735 0.908 0.744
Cu 0.782 0.263 0.223
Cu 0.848 0.478 0.057
Cu 0.665 0.687 0.911
Ag 0.705 0.384 0.672
Ag 0.466 0.550 0.384
Ag 0.814 0.787 0.295
Ag 0.204 0.385 0.672
Ag 0.970 0.556 0.385
Ag 0.382 0.832 0.484
Ag 0.312 0.787 0.295
Ag 0.720 0.057 0.385
Au 0.545 0.613 0.581
Au 0.880 0.832 0.484
Au 0.220 0.056 0.386
Au 0.292 0.103 0.582
Au 0.631 0.334 0.480
Au 0.046 0.612 0.580
Au 0.791 0.104 0.581
Au 0.129 0.331 0.480
O 0.642 0.485 0.224
O 0.491 0.277 0.031
O 0.016 0.889 0.936
O 0.594 0.131 0.748
O 0.419 0.040 0.218
O 0.708 0.686 0.082
O 0.801 0.481 0.885
O 0.877 0.687 0.744
O 0.144 0.485 0.224
O 0.992 0.278 0.032
O 0.527 0.888 0.936
O 0.099 0.131 0.748
O 0.921 0.040 0.218
O 0.208 0.685 0.082
O 0.311 0.481 0.886
O 0.372 0.687 0.745
Na has 5 or 6 O at 2.26–2.41 Å; Cu has 4 O at 1.83–1.89 Å; Ag has 0 or 2 O at 2.25–2.30 Å; Ag–Ag contacts of 2.75 Å.

The relaxation of S274 on the coarser k-mesh, printed by the script:
step   energy/eV  volume/Å³  force/(eV/Å)  pressure/GPa  cycles
   1  -783.57326    693.485        0.2814          0.41      35
   2  -783.56407    683.555        0.2842         1.482      19
   3  -783.48952    693.485        0.3946         0.381      48
   4  -783.48263    683.555        0.3848         1.494      22
   5  -783.67366    687.092        0.2212         0.479      32
   6  -783.69109    689.647        0.0775          0.04      22
   7  -783.69015    691.795        0.0906        -0.154      19
   8  -783.69583     690.91        0.0194         0.002      19

VASP's OSZICAR for S274, on the final 7×6×2 k-mesh:
       N       E                     dE             d eps       ncg     rms          rms(c)
DAV:   1     0.145479901381E+05    0.14548E+05   -0.28530E+05 58496   0.254E+03
DAV:   2     0.137548800292E+04   -0.13173E+05   -0.12702E+05 57728   0.113E+03
DAV:   3    -0.734228070002E+03   -0.21097E+04   -0.19858E+04103392   0.564E+02
DAV:   4    -0.105150332293E+04   -0.31728E+03   -0.29824E+03107768   0.247E+02
DAV:   5    -0.108113005511E+04   -0.29627E+02   -0.28619E+02106936   0.866E+01
DAV:   6    -0.108401603368E+04   -0.28860E+01   -0.28401E+01111360   0.230E+01    0.794E+01
DAV:   7    -0.802052449733E+03    0.28196E+03   -0.27356E+02100104   0.105E+02    0.776E+01
DAV:   8    -0.790631326078E+03    0.11421E+02   -0.13286E+02 97176   0.537E+01    0.865E+01
DAV:   9    -0.787121637928E+03    0.35097E+01   -0.31620E+01102472   0.236E+01    0.643E+01
DAV:  10    -0.784185237880E+03    0.29364E+01   -0.12737E+01 74096   0.269E+01    0.368E+01
DAV:  11    -0.783159558160E+03    0.10257E+01   -0.89923E+00 75256   0.212E+01    0.257E+01
DAV:  12    -0.783655909410E+03   -0.49635E+00   -0.70806E+00 82544   0.145E+01    0.233E+01
DAV:  13    -0.783626358322E+03    0.29551E-01   -0.26719E+00 89240   0.831E+00    0.165E+01
DAV:  14    -0.783758263469E+03   -0.13191E+00   -0.30817E+00 74336   0.122E+01    0.142E+01
DAV:  15    -0.783491906340E+03    0.26636E+00   -0.19737E+00 76304   0.883E+00    0.616E+00
DAV:  16    -0.783561192000E+03   -0.69286E-01   -0.66209E-01 84504   0.430E+00    0.477E+00
DAV:  17    -0.783600107100E+03   -0.38915E-01   -0.23084E-01 92576   0.245E+00    0.333E+00
DAV:  18    -0.783616714352E+03   -0.16607E-01   -0.15994E-01 95040   0.179E+00    0.256E+00
DAV:  19    -0.783634468046E+03   -0.17754E-01   -0.48982E-02 76904   0.129E+00    0.241E+00
DAV:  20    -0.783658790917E+03   -0.24323E-01   -0.42702E-02 86112   0.943E-01    0.217E+00
DAV:  21    -0.783672918046E+03   -0.14127E-01   -0.45082E-02 89504   0.108E+00    0.181E+00
DAV:  22    -0.783670777341E+03    0.21407E-02   -0.19218E-02 90152   0.667E-01    0.127E+00
DAV:  23    -0.783671154288E+03   -0.37695E-03   -0.85559E-03 75176   0.494E-01    0.947E-01
DAV:  24    -0.783671973171E+03   -0.81888E-03   -0.24451E-03 71920   0.229E-01    0.890E-01
DAV:  25    -0.783673497918E+03   -0.15247E-02   -0.10561E-03 69472   0.271E-01    0.786E-01
DAV:  26    -0.783675219861E+03   -0.17219E-02   -0.50443E-03 71064   0.336E-01    0.489E-01
DAV:  27    -0.783676114209E+03   -0.89435E-03   -0.29443E-03 83864   0.219E-01    0.458E-01
DAV:  28    -0.783676321691E+03   -0.20748E-03   -0.70902E-04 70240   0.203E-01    0.310E-01
DAV:  29    -0.783676382071E+03   -0.60379E-04   -0.49468E-04 82784   0.110E-01    0.199E-01
DAV:  30    -0.783676554352E+03   -0.17228E-03   -0.31430E-04 64192   0.948E-02    0.202E-01
DAV:  31    -0.783676548987E+03    0.53647E-05   -0.10449E-04 60296   0.663E-02
   1 F= -.78367655E+03 E0= -.78364567E+03  d E =-.617661E-01  mag=     2.4072

S306, as DFT relaxed it:
P1; a 5.535, b 6.258, c 22.402, α 91.7, β 93.6, γ 116.1
Na 0.503 0.738 0.169
Na 0.585 0.964 0.039
Na 0.931 0.209 0.929
Na 0.007 0.426 0.798
Na 0.004 0.739 0.169
Na 0.082 0.961 0.038
Na 0.427 0.202 0.928
Na 0.504 0.420 0.798
Cu 0.233 0.905 0.744
Cu 0.275 0.255 0.223
Cu 0.347 0.480 0.056
Cu 0.166 0.689 0.911
Cu 0.733 0.905 0.745
Cu 0.775 0.255 0.223
Cu 0.845 0.479 0.056
Cu 0.666 0.688 0.911
Ag 0.702 0.379 0.672
Ag 0.469 0.560 0.386
Ag 0.546 0.616 0.582
Ag 0.807 0.780 0.296
Ag 0.218 0.060 0.386
Ag 0.201 0.380 0.672
Ag 0.305 0.780 0.296
Ag 0.721 0.065 0.384
Au 0.881 0.836 0.485
Au 0.292 0.107 0.582
Au 0.629 0.335 0.481
Au 0.970 0.561 0.386
Au 0.046 0.616 0.583
Au 0.383 0.837 0.485
Au 0.795 0.112 0.581
Au 0.132 0.336 0.481
O 0.636 0.477 0.222
O 0.488 0.279 0.030
O 0.016 0.889 0.936
O 0.598 0.128 0.749
O 0.415 0.032 0.220
O 0.704 0.686 0.082
O 0.802 0.482 0.885
O 0.869 0.683 0.743
O 0.134 0.477 0.222
O 0.992 0.279 0.031
O 0.528 0.888 0.936
O 0.093 0.128 0.749
O 0.912 0.032 0.220
O 0.207 0.686 0.082
O 0.312 0.482 0.885
O 0.375 0.683 0.743
Na has 5 or 6 O at 2.26–2.41 Å; Cu has 4 O at 1.83–1.90 Å; Ag has 0 or 2 O at 2.26–2.31 Å; Ag–Ag contacts of 2.75 Å.

The relaxation of S306 on the coarser k-mesh, printed by the script:
step   energy/eV  volume/Å³  force/(eV/Å)  pressure/GPa  cycles
   1  -783.36094    698.316         0.318         0.405      40
   2  -783.35309    688.589        0.3244          1.42      17
   3   -783.4963     694.28         0.089         0.263      22
   4  -783.50625    694.609        0.0626         0.118      19
   5   -783.5113    695.027        0.0405        -0.004      19
   6  -783.53188    695.092        0.1275        -0.217      18
   7  -783.53946    694.807        0.3666        -0.308      18
   8  -783.56069    694.631        0.2673        -0.302      20
   9  -783.60814     693.72        0.2783        -0.309      18
  10  -783.63469    692.449        0.1547        -0.024      19
  11  -783.64191    690.533        0.1113         0.089      19
  12  -783.64381    690.437        0.1356         0.105      20
  13  -783.65089     691.33         0.041         0.034      20
  14  -783.62419     691.33         0.258          0.02      39
  15  -783.62371    700.549        0.0507        -0.477      21
  16  -783.64771    690.006        0.0682         0.095      21
  17  -783.63171    698.342        0.0575        -0.763      21
  18  -783.65021    693.668        0.0477        -0.295      17
  19  -783.65223    694.173        0.0363        -0.271      20

VASP's OSZICAR for S306, on the final 7×6×2 k-mesh:
       N       E                     dE             d eps       ncg     rms          rms(c)
DAV:   1     0.145254369913E+05    0.14525E+05   -0.28541E+05 58440   0.254E+03
DAV:   2     0.137227742336E+04   -0.13153E+05   -0.12684E+05 57728   0.113E+03
DAV:   3    -0.734096719361E+03   -0.21064E+04   -0.19832E+04103720   0.563E+02
DAV:   4    -0.105112966631E+04   -0.31703E+03   -0.29789E+03107776   0.247E+02
DAV:   5    -0.108087566594E+04   -0.29746E+02   -0.28707E+02107016   0.867E+01
DAV:   6    -0.108376045879E+04   -0.28848E+01   -0.28389E+01111296   0.230E+01    0.793E+01
DAV:   7    -0.802532241164E+03    0.28123E+03   -0.27683E+02100968   0.104E+02    0.790E+01
DAV:   8    -0.790328436360E+03    0.12204E+02   -0.12746E+02 97432   0.526E+01    0.857E+01
DAV:   9    -0.786708214852E+03    0.36202E+01   -0.31519E+01101960   0.235E+01    0.631E+01
DAV:  10    -0.783913316892E+03    0.27949E+01   -0.12464E+01 74304   0.268E+01    0.353E+01
DAV:  11    -0.783121034183E+03    0.79228E+00   -0.10088E+01 75360   0.219E+01    0.256E+01
DAV:  12    -0.783666266808E+03   -0.54523E+00   -0.65303E+00 83192   0.136E+01    0.236E+01
DAV:  13    -0.783617061034E+03    0.49206E-01   -0.26381E+00 85744   0.860E+00    0.167E+01
DAV:  14    -0.783674837226E+03   -0.57776E-01   -0.27713E+00 74408   0.118E+01    0.135E+01
DAV:  15    -0.783433633729E+03    0.24120E+00   -0.17322E+00 78560   0.849E+00    0.651E+00
DAV:  16    -0.783495684190E+03   -0.62050E-01   -0.70860E-01 89472   0.424E+00    0.490E+00
DAV:  17    -0.783525949201E+03   -0.30265E-01   -0.20060E-01 87440   0.247E+00    0.333E+00
DAV:  18    -0.783545503845E+03   -0.19555E-01   -0.12592E-01 96872   0.149E+00    0.270E+00
DAV:  19    -0.783570696668E+03   -0.25193E-01   -0.67164E-02 76280   0.148E+00    0.246E+00
DAV:  20    -0.783583030437E+03   -0.12334E-01   -0.42344E-02 87072   0.113E+00    0.171E+00
DAV:  21    -0.783585962920E+03   -0.29325E-02   -0.27241E-02 90104   0.927E-01    0.129E+00
DAV:  22    -0.783588848529E+03   -0.28856E-02   -0.14041E-02 82104   0.614E-01    0.737E-01
DAV:  23    -0.783590488175E+03   -0.16396E-02   -0.53612E-03 68000   0.428E-01    0.654E-01
DAV:  24    -0.783591496903E+03   -0.10087E-02   -0.25871E-03 66944   0.281E-01    0.525E-01
DAV:  25    -0.783592286552E+03   -0.78965E-03   -0.15239E-03 87280   0.179E-01    0.446E-01
DAV:  26    -0.783593330491E+03   -0.10439E-02   -0.11559E-03 71440   0.164E-01    0.471E-01
DAV:  27    -0.783594023618E+03   -0.69313E-03   -0.84514E-04 71616   0.138E-01    0.485E-01
DAV:  28    -0.783594562265E+03   -0.53865E-03   -0.52384E-04 76720   0.945E-02    0.483E-01
DAV:  29    -0.783595085680E+03   -0.52342E-03   -0.33866E-04 67112   0.807E-02    0.476E-01
DAV:  30    -0.783595722047E+03   -0.63637E-03   -0.84826E-04 74160   0.182E-01    0.401E-01
DAV:  31    -0.783596861660E+03   -0.11396E-02   -0.22486E-03 77448   0.234E-01    0.364E-01
DAV:  32    -0.783596861693E+03   -0.32378E-07   -0.64643E-04 77272   0.114E-01    0.277E-01
DAV:  33    -0.783597013003E+03   -0.15131E-03   -0.21693E-04 68280   0.886E-02    0.207E-01
DAV:  34    -0.783597161625E+03   -0.14862E-03   -0.49087E-04 67632   0.118E-01    0.179E-01
DAV:  35    -0.783597145484E+03    0.16141E-04   -0.18213E-04 70088   0.640E-02    0.116E-01
DAV:  36    -0.783597138085E+03    0.73992E-05   -0.54682E-05 44936   0.499E-02
   1 F= -.78359714E+03 E0= -.78356561E+03  d E =-.630595E-01  mag=     2.3873

S313, as DFT relaxed it:
P1; a 2.776, b 5.565, c 21.359, α 91.0, β 93.7, γ 90.0
Na 0.436 0.565 0.237
Na 0.760 0.204 0.860
Na 0.326 0.212 0.001
Na 0.383 0.216 0.128
Cu 0.445 0.063 0.253
Cu 0.214 0.702 0.785
Cu 0.786 0.708 0.922
Cu 0.356 0.716 0.068
Ag 0.007 0.175 0.369
Ag 0.662 0.947 0.677
Ag 0.008 0.669 0.372
Ag 0.662 0.437 0.679
Au 0.559 0.932 0.473
Au 0.111 0.188 0.578
Au 0.557 0.429 0.469
Au 0.111 0.684 0.577
O 0.712 0.921 0.781
O 0.286 0.488 0.922
O 0.857 0.942 0.069
O 0.928 0.254 0.218
O 0.713 0.482 0.783
O 0.285 0.928 0.920
O 0.857 0.491 0.071
O 0.958 0.852 0.280
Na has 4 or 6 O at 2.25–2.54 Å; Cu has 4 O at 1.85–1.91 Å; Ag has 1 O at 2.21–2.59 Å; Ag–Ag contacts of 2.73–2.75 Å.

The relaxation of S313 on the coarser k-mesh, printed by the script:
step   energy/eV  volume/Å³  force/(eV/Å)  pressure/GPa  cycles
   1  -391.54788    331.089        0.3628         0.546      29
   2  -391.64211    329.682        0.0729         0.121      18
   3  -391.64598    329.208        0.0397         0.028      18

VASP's OSZICAR for S313, on the final 12×6×2 k-mesh:
       N       E                     dE             d eps       ncg     rms          rms(c)
DAV:   1     0.732734430545E+04    0.73273E+04   -0.14346E+05 50952   0.255E+03
DAV:   2     0.748091620981E+03   -0.65793E+04   -0.63307E+04 50464   0.114E+03
DAV:   3    -0.365413829348E+03   -0.11135E+04   -0.10426E+04 88984   0.571E+02
DAV:   4    -0.527416184517E+03   -0.16200E+03   -0.15273E+03 94088   0.241E+02
DAV:   5    -0.540814497685E+03   -0.13398E+02   -0.12992E+02 93464   0.799E+01
DAV:   6    -0.541979501943E+03   -0.11650E+01   -0.11507E+01 96328   0.200E+01    0.564E+01
DAV:   7    -0.400653137038E+03    0.14133E+03   -0.16179E+02 87368   0.105E+02    0.587E+01
DAV:   8    -0.397061417494E+03    0.35917E+01   -0.17497E+02 85858   0.512E+01    0.580E+01
DAV:   9    -0.395490134692E+03    0.15713E+01   -0.16178E+01 88352   0.245E+01    0.481E+01
DAV:  10    -0.393141629610E+03    0.23485E+01   -0.59113E+00 68176   0.252E+01    0.296E+01
DAV:  11    -0.391610569435E+03    0.15311E+01   -0.16222E+01 64546   0.308E+01    0.209E+01
DAV:  12    -0.391635838498E+03   -0.25269E-01   -0.34046E+00 74200   0.146E+01    0.153E+01
DAV:  13    -0.391627369879E+03    0.84686E-02   -0.13868E+00 78568   0.895E+00    0.986E+00
DAV:  14    -0.391667812351E+03   -0.40442E-01   -0.17942E+00 71360   0.844E+00    0.726E+00
DAV:  15    -0.391651351317E+03    0.16461E-01   -0.78500E-01 67056   0.656E+00    0.390E+00
DAV:  16    -0.391618435090E+03    0.32916E-01   -0.27668E-01 72928   0.530E+00    0.375E+00
DAV:  17    -0.391628877221E+03   -0.10442E-01   -0.94224E-02 81688   0.150E+00    0.323E+00
DAV:  18    -0.391634530535E+03   -0.56533E-02   -0.95285E-03 78744   0.115E+00    0.325E+00
DAV:  19    -0.391629061535E+03    0.54690E-02   -0.17756E-02 78192   0.948E-01    0.217E+00
DAV:  20    -0.391636665044E+03   -0.76035E-02   -0.28204E-02 81584   0.876E-01    0.228E+00
DAV:  21    -0.391640395606E+03   -0.37306E-02   -0.80271E-03 76896   0.467E-01    0.242E+00
DAV:  22    -0.391630620577E+03    0.97750E-02   -0.75034E-03 57832   0.125E+00    0.111E+00
DAV:  23    -0.391629244314E+03    0.13763E-02   -0.68769E-03 78936   0.702E-01    0.917E-01
DAV:  24    -0.391629932780E+03   -0.68847E-03   -0.11726E-03 65296   0.200E-01    0.848E-01
DAV:  25    -0.391630406994E+03   -0.47421E-03   -0.28516E-04 58160   0.159E-01    0.788E-01
DAV:  26    -0.391632106706E+03   -0.16997E-02   -0.57083E-03 68176   0.701E-01    0.544E-01
DAV:  27    -0.391632283222E+03   -0.17652E-03   -0.14644E-03 62168   0.312E-01    0.189E-01
DAV:  28    -0.391632350444E+03   -0.67222E-04   -0.35565E-04 71128   0.100E-01    0.127E-01
DAV:  29    -0.391632368789E+03   -0.18345E-04   -0.50432E-05 52056   0.616E-02    0.934E-02
DAV:  30    -0.391632348261E+03    0.20528E-04   -0.11800E-04 57464   0.986E-02    0.868E-02
DAV:  31    -0.391632364423E+03   -0.16162E-04   -0.38135E-05 54048   0.517E-02    0.656E-02
DAV:  32    -0.391632365295E+03   -0.87213E-06   -0.93067E-06 34216   0.298E-02
   1 F= -.39163237E+03 E0= -.39161735E+03  d E =-.300363E-01  mag=     0.8056

S314, as DFT relaxed it:
P1; a 2.762, b 5.605, c 22.393, α 93.7, β 93.5, γ 90.0
Na 0.191 0.173 0.171
Na 0.128 0.888 0.041
Na 0.565 0.589 0.930
Na 0.505 0.304 0.800
Cu 0.479 0.796 0.748
Cu 0.218 0.682 0.223
Cu 0.136 0.380 0.058
Cu 0.557 0.097 0.913
Ag 0.943 0.287 0.674
Ag 0.301 0.466 0.387
Ag 0.756 0.191 0.297
Ag 0.301 0.961 0.386
Au 0.399 0.520 0.584
Au 0.849 0.240 0.484
Au 0.398 0.011 0.584
Au 0.849 0.739 0.483
O 0.719 0.461 0.225
O 0.623 0.567 0.032
O 0.070 0.910 0.939
O 0.981 0.575 0.752
O 0.716 0.903 0.219
O 0.649 0.187 0.084
O 0.045 0.290 0.887
O 0.978 0.017 0.746
Na has 5 or 6 O at 2.27–2.40 Å; Cu has 4 O at 1.85–1.87 Å; Ag has 0 or 2 O at 2.27–2.30 Å.

The relaxation of S314 on the coarser k-mesh, printed by the script:
step   energy/eV  volume/Å³  force/(eV/Å)  pressure/GPa  cycles
   1  -391.76092    347.199         0.296          0.25      35
   2  -391.74804    340.283        0.3042         1.793      29
   3  -391.82098    344.996        0.0708          0.23      24
   4  -391.82258    345.064         0.034         0.173      18
   5  -391.79457    344.577        0.1813        -0.325      24
   6  -391.82204    344.984         0.042         0.117      18
   7  -391.82252    345.279        0.0249        -0.078      25

VASP's OSZICAR for S314, on the final 12×6×2 k-mesh:
       N       E                     dE             d eps       ncg     rms          rms(c)
DAV:   1     0.721887064529E+04    0.72189E+04   -0.14389E+05 51008   0.251E+03
DAV:   2     0.728312219564E+03   -0.64906E+04   -0.62361E+04 50464   0.112E+03
DAV:   3    -0.368101076521E+03   -0.10964E+04   -0.10289E+04 90104   0.562E+02
DAV:   4    -0.527186616467E+03   -0.15909E+03   -0.14985E+03 93856   0.238E+02
DAV:   5    -0.540626953969E+03   -0.13440E+02   -0.13023E+02 93320   0.789E+01
DAV:   6    -0.541828269833E+03   -0.12013E+01   -0.11859E+01 96264   0.203E+01    0.562E+01
DAV:   7    -0.401347486405E+03    0.14048E+03   -0.14811E+02 88072   0.100E+02    0.549E+01
DAV:   8    -0.395520648700E+03    0.58268E+01   -0.11178E+02 85874   0.481E+01    0.603E+01
DAV:   9    -0.393566661798E+03    0.19540E+01   -0.14080E+01 89512   0.212E+01    0.455E+01
DAV:  10    -0.392322678965E+03    0.12440E+01   -0.76785E+00 63928   0.254E+01    0.281E+01
DAV:  11    -0.391605289578E+03    0.71739E+00   -0.67833E+00 64240   0.181E+01    0.175E+01
DAV:  12    -0.391837579703E+03   -0.23229E+00   -0.41166E+00 70248   0.161E+01    0.162E+01
DAV:  13    -0.391889150267E+03   -0.51571E-01   -0.13778E+00 81696   0.679E+00    0.122E+01
DAV:  14    -0.391892562912E+03   -0.34126E-02   -0.16302E+00 62976   0.107E+01    0.106E+01
DAV:  15    -0.391729805892E+03    0.16276E+00   -0.11423E+00 70240   0.821E+00    0.349E+00
DAV:  16    -0.391767108809E+03   -0.37303E-01   -0.25979E-01 77608   0.371E+00    0.261E+00
DAV:  17    -0.391777249073E+03   -0.10140E-01   -0.16202E-01 67464   0.298E+00    0.197E+00
DAV:  18    -0.391781590368E+03   -0.43413E-02   -0.90149E-02 77024   0.170E+00    0.146E+00
DAV:  19    -0.391783870208E+03   -0.22798E-02   -0.13573E-02 76624   0.523E-01    0.150E+00
DAV:  20    -0.391783553345E+03    0.31686E-03   -0.11086E-03 66584   0.218E-01    0.152E+00
DAV:  21    -0.391782806773E+03    0.74657E-03   -0.63980E-04 70024   0.111E-01    0.145E+00
DAV:  22    -0.391779494745E+03    0.33120E-02   -0.21043E-02 68440   0.630E-01    0.101E+00
DAV:  23    -0.391781866801E+03   -0.23721E-02   -0.45646E-03 78904   0.388E-01    0.872E-01
DAV:  24    -0.391783127790E+03   -0.12610E-02   -0.19497E-03 67824   0.210E-01    0.862E-01
DAV:  25    -0.391782385746E+03    0.74204E-03   -0.38021E-03 59960   0.196E-01    0.827E-01
DAV:  26    -0.391781353972E+03    0.10318E-02   -0.13737E-02 57800   0.369E-01    0.865E-01
DAV:  27    -0.391781092165E+03    0.26181E-03   -0.42632E-03 67242   0.349E-01    0.676E-01
DAV:  28    -0.391780075983E+03    0.10162E-02   -0.58761E-03 63304   0.399E-01    0.758E-01
DAV:  29    -0.391779251394E+03    0.82459E-03   -0.69828E-03 57584   0.382E-01    0.381E-01
DAV:  30    -0.391780185186E+03   -0.93379E-03   -0.47605E-03 73992   0.267E-01    0.343E-01
DAV:  31    -0.391780830668E+03   -0.64548E-03   -0.97912E-03 65344   0.347E-01    0.506E-01
DAV:  32    -0.391780726623E+03    0.10405E-03   -0.11725E-03 60224   0.157E-01    0.393E-01
DAV:  33    -0.391780771012E+03   -0.44389E-04   -0.17903E-04 66432   0.641E-02    0.367E-01
DAV:  34    -0.391781184429E+03   -0.41342E-03   -0.12190E-03 67080   0.156E-01    0.359E-01
DAV:  35    -0.391781316022E+03   -0.13159E-03   -0.24991E-03 71520   0.253E-01    0.243E-01
DAV:  36    -0.391781571417E+03   -0.25540E-03   -0.85039E-04 72280   0.143E-01    0.338E-01
DAV:  37    -0.391781316837E+03    0.25458E-03   -0.20754E-03 62832   0.156E-01    0.101E-01
DAV:  38    -0.391781332529E+03   -0.15692E-04   -0.35235E-04 62752   0.966E-02    0.726E-02
DAV:  39    -0.391781333648E+03   -0.11196E-05   -0.19064E-04 50984   0.841E-02    0.609E-02
DAV:  40    -0.391781340527E+03   -0.68789E-05   -0.12863E-04 42608   0.541E-02    0.489E-02
DAV:  41    -0.391781356537E+03   -0.16010E-04   -0.43463E-05 45936   0.335E-02    0.689E-02
DAV:  42    -0.391781354166E+03    0.23714E-05   -0.70799E-05 36464   0.355E-02
   1 F= -.39178135E+03 E0= -.39176538E+03  d E =-.319538E-01  mag=     0.3014
